# The study of self-trapping for S134: LiPa2Cr6CuO24

Its other runs
| Program | Run | Functional | Cutoff or basis | Atoms | k-mesh | Energy (eV) | Levels round the gap (eV) |
| --- | --- | --- | --- | --- | --- | --- | --- |
| VASP | supercell | pbesol | 300 eV | 68 | one point | −557.34387 | 3.216 3.315 3.992 4.082 |
| VASP | supercell | r2scan+rvv10 | 420 eV | 68 | one point | −934.83475 | 2.873 2.962 3.700 3.774 |
| VASP | supercell distorted for a carrier | pbesol | 300 eV | 68 | one point | −557.06575 | 3.214 3.315 3.518 3.810 |
| VASP | supercell distorted for a carrier | pbesol | 300 eV | 68 | one point | −557.05778 | 3.229 3.327 3.552 3.819 |
| VASP | supercell distorted for a carrier | pbesol | 300 eV | 68 | one point | −557.02398 | 3.224 3.341 3.552 3.729 |
| VASP | supercell distorted for a carrier | pbesol | 300 eV | 68 | one point | −553.52668 | 3.293 3.389 3.663 3.710 |
| VASP | supercell distorted for a carrier | pbesol | 300 eV | 68 | one point | −556.85011 | 3.170 3.296 3.520 3.726 |
| VASP | supercell distorted for a carrier | r2scan+rvv10 | 420 eV | 68 | one point | −934.60874 | 2.879 2.970 3.236 3.531 |
| VASP | supercell distorted for a carrier | r2scan+rvv10 | 420 eV | 68 | one point | −934.53937 | 2.886 2.975 3.185 3.489 |
| VASP | supercell distorted for a carrier | r2scan+rvv10 | 420 eV | 68 | one point | −934.58079 | 2.891 2.991 3.232 3.396 |
| VASP | supercell | pbesol | 300 eV | 68 | one point | −557.34379 | 3.212 3.311 3.991 4.080 |
| VASP | supercell | pbesol | 300 eV | 68 | one point | −557.34375 | 3.212 3.311 3.990 4.080 |
| VASP | supercell | pbesol | 300 eV | 68 | one point | −557.34383 | 3.213 3.311 3.992 4.082 |
